# A molecule's splitting by DFT for S1: LuGa2W3

Its self-consistent runs, the preliminary ones and those for corrections included. Energies and band edges depend on the cutoff and k-points, and different programs and functionals share no zero. A gap that is reported also takes in k-points off these meshes
| Program | Functional | Cutoff (eV) | Cell | Å³/atom | k-points | Energy (eV) | Band edges on its mesh (eV) | Pressure (GPa) | Largest force (eV/Å) |
| --- | --- | --- | --- | --- | --- | --- | --- | --- | --- |
| Our DFT code | r2scan | 500 | Lu4W12Ga8 | 17.092 | 10 | −214070.13320 |  | 1.721 | 0.1202 |
| Our DFT code | r2scan | 500 | Lu4W12Ga8 | 17.250 | 33 | −214070.21908 |  | −0.003 | 0.0020 |
| Our DFT code | r2scan | 500 | Lu4W12Ga8 | 17.250 | 72 | −214070.20677 |  | −0.009 | 0.0492 |
| Our DFT code | r2scan | 500 | Ga8Lu4W12 | 33.819 | 20 | −214064.66205 |  | −0.105 | 0.4519 |
| Our DFT code | r2scan | 500 | O1H2 | 650.000 | 1 | −600.36901 | −7.5530 −0.3188 | −0.000 | 0.0027 |
| Our DFT code | r2scan | 500 | Ga16Lu8W24O1H2 | 31.829 | 10 | −428730.47546 |  | −0.131 | 0.4518 |
| Our DFT code | r2scan | 500 | Ga16Lu8W24 | 33.819 | 7 | −428129.31450 |  | −0.101 | 0.4528 |
| Our DFT code | r2scan | 500 | Ga16Lu8W24O1H2 | 31.829 | 10 | −428729.96204 |  | −0.234 | 0.4080 |
| Our DFT code | r2scan | 500 | Ga16Lu8W24 | 33.819 | 7 | −428129.31445 |  | −0.101 | 0.4528 |
| Our DFT code | r2scan | 500 | Ga16Lu8W24O1H2 | 31.829 | 10 | −428729.40731 |  | −0.081 | 0.4448 |
| Our DFT code | r2scan | 500 | Ga16Lu8W24O1H2 | 31.829 | 10 | −428730.49335 |  | −0.092 | 0.4531 |
| Our DFT code | r2scan | 500 | Ga16Lu8W24O1H2 | 31.829 | 10 | −428730.49438 |  | −0.111 | 0.4533 |
| Our DFT code | r2scan | 500 | Ga16Lu8W24O1H2 | 31.829 | 10 | −428730.54841 |  | −0.159 | 0.7603 |
| Our DFT code | r2scan | 500 | Ga16Lu8W24O1H2 | 31.829 | 10 | −428729.73181 |  | −0.117 | 0.4530 |
| Our DFT code | r2scan | 500 | Ga16Lu8W24O1H2 | 31.829 | 10 | −428729.75701 |  | −0.159 | 0.4528 |
| Our DFT code | r2scan | 500 | Ga16Lu8W24O1H2 | 31.829 | 10 | −428729.79061 |  | −0.153 | 0.4528 |
| Our DFT code | r2scan | 500 | Ga16Lu8W24O1H2 | 31.829 | 10 | −428729.83789 |  | −0.180 | 0.4525 |
| Our DFT code | r2scan | 500 | Ga16Lu8W24O1H2 | 31.829 | 10 | −428729.89716 |  | −0.208 | 0.4523 |
| Our DFT code | r2scan | 500 | Ga16Lu8W24O1H2 | 31.829 | 10 | −428729.99035 |  | −0.265 | 0.4524 |
| Our DFT code | r2scan | 500 | Ga16Lu8W24O1H2 | 31.829 | 10 | −428730.06085 |  | −0.289 | 0.4523 |
| Our DFT code | r2scan | 500 | Ga16Lu8W24O1H2 | 31.829 | 10 | −428730.14196 |  | −0.351 | 0.4523 |
| Our DFT code | r2scan | 500 | Ga16Lu8W24O1H2 | 31.829 | 10 | −428730.23474 |  | −0.412 | 0.4521 |
| Our DFT code | r2scan | 500 | Ga16Lu8W24O1H2 | 31.829 | 10 | −428730.43148 |  | −0.405 | 0.4520 |
| Our DFT code | r2scan | 500 | Ga16Lu8W24O1H2 | 31.829 | 10 | −428730.44552 |  | −0.406 | 0.4524 |
| Our DFT code | r2scan | 500 | Ga16Lu8W24O1H2 | 31.829 | 10 | −428730.52745 |  | −0.325 | 0.4521 |
| Our DFT code | r2scan | 500 | Ga16Lu8W24O1H2 | 31.829 | 10 | −428730.56312 |  | −0.291 | 0.4525 |
| Our DFT code | r2scan | 500 | Ga16Lu8W24O1H2 | 31.829 | 10 | −428730.60680 |  | −0.164 | 0.4527 |
| Our DFT code | r2scan | 500 | Ga16Lu8W24O1H2 | 31.829 | 10 | −428730.57893 |  | −0.166 | 0.4530 |
| Our DFT code | r2scan | 500 | Ga16Lu8W24O1H2 | 31.829 | 10 | −428730.53705 |  | −0.160 | 0.4540 |
| Our DFT code | r2scan | 500 | Ga16Lu8W24O1H2 | 31.829 | 10 | −428730.46671 |  | −0.200 | 0.4532 |
| Our DFT code | r2scan | 500 | Ga16Lu8W24O1H2 | 31.829 | 10 | −428730.48625 |  | −0.159 | 0.4553 |
| Our DFT code | r2scan | 500 | Ga16Lu8W24O1H2 | 31.829 | 10 | −428730.63307 |  | −0.113 | 0.4542 |
| Our DFT code | r2scan | 500 | Ga16Lu8W24O1H2 | 31.829 | 10 | −428730.63313 |  | −0.111 | 0.4542 |
| Our DFT code | r2scan | 500 | Ga16Lu8W24O1H2 | 31.829 | 10 | −428732.75114 |  | −0.390 | 0.4446 |
| Our DFT code | r2scan | 500 | Ga16Lu8W24O1H2 | 31.829 | 20 | −428730.50192 |  | −0.112 | 0.4509 |
| Our DFT code | r2scan | 500 | Ga16Lu8W24 | 33.819 | 13 | −428129.32253 |  | −0.104 | 0.4505 |
| Our DFT code | r2scan | 500 | Ga16Lu8W24O1H2 | 31.829 | 20 | −428730.63973 |  | −0.112 | 0.4520 |
| Our DFT code | r2scan | 500 | Ga16Lu8W24O1H2 | 31.829 | 20 | −428732.73822 |  | −0.388 | 0.4450 |
